# A shear to the peak of the stress for F2-1: KY6AgAuBr21

Its self-consistent runs, the preliminary ones and those for corrections included. Energies and band edges depend on the cutoff and k-points, and different programs and functionals share no zero. A gap that is reported also takes in k-points off these meshes
| Program | Functional | Cutoff (eV) | Cell | Å³/atom | k-points | Energy (eV) | Band edges on its mesh (eV) | Pressure (GPa) | Largest force (eV/Å) |
| --- | --- | --- | --- | --- | --- | --- | --- | --- | --- |
| Our DFT code | r2scan+rvv10 | 500 | K2Ag2Y12Au2Br42 | 33.374 | 6 | −208261.54561 | 3.0704 6.1901 | 0.000 | 0.0004 |
| Our DFT code | r2scan+rvv10 | 500 | K2Ag2Y12Au2Br42 | 33.374 | 13 | −208261.54567 | 3.0704 6.1791 | 0.000 | 0.0004 |
| Our DFT code | r2scan+rvv10 | 500 | K2Ag2Y12Au2Br42 | 33.374 | 7 | −208261.54102 | 3.0656 6.1911 | 0.002 | 0.0002 |
| Our DFT code | r2scan+rvv10 | 500 | K2Ag2Y12Au2Br42 | 33.708 | 7 | −208261.52421 | 2.9712 6.1026 | −0.153 | 0.0003 |
| Our DFT code | r2scan+rvv10 | 500 | K2Ag2Y12Au2Br42 | 33.708 | 7 | −208261.52649 | 2.9492 6.1024 | −0.121 | 0.0006 |
| Our DFT code | r2scan+rvv10 | 500 | K2Ag2Y12Au2Br42 | 33.708 | 7 | −208261.53101 | 2.9600 6.0889 | −0.091 | 0.0010 |
| Our DFT code | r2scan+rvv10 | 500 | K2Ag2Y12Au2Br42 | 33.374 | 7 | −208261.53667 | 3.0601 6.1872 | 0.002 | 0.0006 |
| Our DFT code | r2scan+rvv10 | 500 | K2Ag2Y12Au2Br42 | 33.374 | 7 | −208261.53870 | 3.0670 6.1901 | 0.003 | 0.0005 |
| Our DFT code | r2scan+rvv10 | 500 | K2Ag2Y12Au2Br42 | 33.378 | 7 | −208261.54115 | 3.0654 6.1892 | 0.000 | 0.0013 |
| Our DFT code | r2scan+rvv10 | 500 | K2Ag2Y12Au2Br42 | 33.390 | 7 | −208261.46896 | 3.0565 6.1762 | 0.029 | 0.0009 |
| Our DFT code | r2scan+rvv10 | 500 | K2Ag2Y12Au2Br42 | 33.502 | 7 | −208261.47019 | 3.0201 6.1414 | −0.002 | 0.0006 |
| Our DFT code | r2scan+rvv10 | 500 | K2Ag2Y12Au2Br42 | 33.667 | 7 | −208261.24995 | 2.9739 6.0858 | 0.065 | 0.0010 |
| Our DFT code | r2scan+rvv10 | 500 | K2Ag2Y12Au2Br42 | 33.909 | 7 | −208261.25615 | 2.8956 6.0149 | 0.005 | 0.0006 |
| Our DFT code | r2scan+rvv10 | 500 | K2Ag2Y12Au2Br42 | 33.931 | 7 | −208261.25622 | 2.8880 6.0092 | −0.001 | 0.0008 |
| Our DFT code | r2scan+rvv10 | 500 | K2Ag2Y12Au2Br42 | 34.003 | 7 | −208261.25701 | 2.8652 5.9904 | −0.019 | 0.0010 |
| Our DFT code | r2scan+rvv10 | 500 | K2Ag2Y12Au2Br42 | 34.120 | 7 | −208261.25827 | 2.8272 5.9616 | −0.048 | 0.0006 |
| Our DFT code | r2scan+rvv10 | 500 | K2Ag2Y12Au2Br42 | 34.223 | 7 | −208261.25909 | 2.7923 5.9349 | −0.074 | 0.0009 |
| Our DFT code | r2scan+rvv10 | 500 | K2Ag2Y12Au2Br42 | 34.305 | 7 | −208261.25995 | 2.7631 5.9117 | −0.094 | 0.0009 |
| Our DFT code | r2scan+rvv10 | 500 | K2Ag2Y12Au2Br42 | 34.360 | 7 | −208261.26162 | 2.7429 5.8968 | −0.109 | 0.0003 |
| Our DFT code | r2scan+rvv10 | 500 | K2Ag2Y12Au2Br42 | 34.377 | 7 | −208261.26499 | 2.7348 5.8925 | −0.115 | 0.0008 |
| Our DFT code | r2scan+rvv10 | 500 | K2Ag2Y12Au2Br42 | 34.345 | 7 | −208261.27085 | 2.7438 5.9026 | −0.111 | 0.0006 |
| Our DFT code | r2scan+rvv10 | 500 | K2Ag2Y12Au2Br42 | 34.222 | 7 | −208261.27943 | 2.7841 5.9381 | −0.083 | 0.0003 |
| Our DFT code | r2scan+rvv10 | 500 | K2Ag2Y12Au2Br42 | 33.948 | 7 | −208261.28756 | 2.8829 6.0113 | −0.012 | 0.0007 |
| Our DFT code | r2scan+rvv10 | 500 | K2Ag2Y12Au2Br42 | 33.903 | 7 | −208261.29160 | 2.9008 6.0178 | −0.003 | 0.0007 |
| Our DFT code | r2scan+rvv10 | 500 | K2Ag2Y12Au2Br42 | 34.358 | 7 | −208260.97480 | 2.7738 5.8917 | 0.057 | 0.0006 |
| Our DFT code | r2scan+rvv10 | 500 | K2Ag2Y12Au2Br42 | 34.553 | 7 | −208260.99447 | 2.7147 5.8365 | 0.001 | 0.0002 |
| Our DFT code | r2scan+rvv10 | 500 | K2Ag2Y12Au2Br42 | 34.731 | 7 | −208261.02277 | 2.6594 5.7850 | −0.057 | 0.0006 |
| Our DFT code | r2scan+rvv10 | 500 | K2Ag2Y12Au2Br42 | 34.907 | 7 | −208261.05490 | 2.6032 5.7337 | −0.119 | 0.0006 |
| Our DFT code | r2scan+rvv10 | 500 | K2Ag2Y12Au2Br42 | 35.081 | 7 | −208261.08511 | 2.5461 5.6832 | −0.181 | 0.0007 |
| Our DFT code | r2scan+rvv10 | 500 | K2Ag2Y12Au2Br42 | 35.183 | 7 | −208261.12022 | 2.5103 5.6530 | −0.232 | 0.0004 |
| Our DFT code | r2scan+rvv10 | 500 | K2Ag2Y12Au2Br42 | 35.233 | 7 | −208261.15863 | 2.4890 5.6375 | −0.274 | 0.0005 |
| Our DFT code | r2scan+rvv10 | 500 | K2Ag2Y12Au2Br42 | 35.236 | 7 | −208261.19985 | 2.4811 5.6361 | −0.306 | 0.0005 |
| Our DFT code | r2scan+rvv10 | 500 | K2Ag2Y12Au2Br42 | 35.185 | 7 | −208261.24406 | 2.4877 5.6495 | −0.326 | 0.0004 |
| Our DFT code | r2scan+rvv10 | 500 | K2Ag2Y12Au2Br42 | 35.072 | 7 | −208261.29174 | 2.5114 5.6805 | −0.331 | 0.0005 |
| Our DFT code | r2scan+rvv10 | 500 | K2Ag2Y12Au2Br42 | 34.877 | 7 | −208261.34285 | 2.5589 5.7347 | −0.312 | 0.0003 |
| Our DFT code | r2scan+rvv10 | 500 | K2Ag2Y12Au2Br42 | 34.548 | 7 | −208261.39669 | 2.6512 5.8289 | −0.253 | 0.0011 |
| Our DFT code | r2scan+rvv10 | 500 | K2Ag2Y12Au2Br42 | 33.880 | 7 | −208261.44430 | 2.8752 6.0235 | −0.088 | 0.0007 |
